# The study of a defect in HSE06 for F3-1: Th4Sc2Pd2O13

Its self-consistent runs, the preliminary ones and those for corrections included. Energies and band edges depend on the cutoff and k-points, and different programs and functionals share no zero. A gap that is reported also takes in k-points off these meshes
| Program | Functional | Cutoff (eV) | Cell | Å³/atom | k-points | Energy (eV) | Band edges on its mesh (eV) | Pressure (GPa) | Largest force (eV/Å) |
| --- | --- | --- | --- | --- | --- | --- | --- | --- | --- |
| Our DFT code | r2scan+rvv10 | 500 | Pd2Sc2Th4O13 | 13.325 | 13 | −78636.52968 | 11.8212 14.1625 | −0.327 | 0.0289 |
| Our DFT code | r2scan+rvv10 | 500 | Pd2Sc2Th4O13 | 13.300 | 13 | −78636.53035 | 11.8496 14.1938 | 0.004 | 0.0067 |
| Our DFT code | r2scan+rvv10 | 500 | Pd2Sc2Th4O13 | 13.300 | 48 | −78636.53029 | 11.8522 14.2078 | 0.005 | 0.0067 |
| Our DFT code | r2scan (the frozen core as stored) | 500 | Pd2Sc2Th4O13 | 13.300 | 13 | −78658.52163 | 11.8709 14.2231 | 1.612 | 0.0256 |
| Our DFT code | r2scan (the frozen core as stored) | 500 | Pd2Sc2Th4O13 | 13.300 | 48 | −78658.52157 | 11.8734 14.2369 | 1.612 | 0.0255 |
| Our DFT code | r2scan (the frozen core as stored) | 500 | Pd2Sc2Th4O13 | 13.300 | 48 | −78658.52157 | 11.8734 14.2369 |  |  |
| Our DFT code | hse06 (the frozen core as stored) | 500 | Pd2Sc2Th4O13 | 13.300 | 13 | −78574.09326 | 10.9983 14.8355 |  |  |
| Our DFT code | r2scan (the frozen core as stored) | 500 | Pd2Sc2Th4O13 | 13.300 | 29 | −78658.52154 | 11.8734 14.2231 | 1.612 | 0.0255 |
| VASP | r2scan | 420 | Pd2Sc2Th4O13 | 13.300 | 29 | −510.71359 |  | −0.294 | 0.0772 |
| VASP | r2scan+rvv10 | 420 | Pd2Sc2Th4O13 | 13.300 | 29 | −506.63007 |  | −1.646 | 0.0944 |
| Our DFT code | r2scan | 500 | Pd2Sc2Th4O13 | 13.300 | 13 | −78658.51847 | 11.8705 14.2233 | 1.605 | 0.0227 |
| Our DFT code | r2scan | 500 | Pd2Sc2Th4O13 | 13.300 | 48 | −78658.51842 | 11.8730 14.2372 | 1.605 | 0.0226 |
| Our DFT code | r2scan | 500 | Pd2Sc2Th4O13 | 13.300 | 13 | −78658.51847 | 11.8705 14.2233 |  |  |
| Our DFT code | r2scan | 500 | Pd2Sc2Th4O13 | 13.300 | 25 | −78658.51835 | 11.8730 14.2233 |  |  |

Its other runs
| Program | Run | Functional | Cutoff or basis | Atoms | k-mesh | Charge | Energy (eV) | Levels round the gap (eV) |
| --- | --- | --- | --- | --- | --- | --- | --- | --- |
| VASP | supercell | pbesol | 300 eV | 63 | one point |  | −573.04359 | 5.451 5.460 7.566 7.667 |
| VASP | supercell | pbesol | 300 eV | 63 | one point | +1 | −582.94357 | 5.654 5.715 7.710 7.841 |
| VASP | supercell | pbesol | 300 eV | 63 | one point | -1 | −567.51625 | 5.815 7.721 7.809 7.968 |
| VASP | supercell | pbesol | 300 eV | 63 | one point | -1 | −567.51685 | 5.827 7.724 7.811 7.964 |
| VASP | supercell | pbesol | 300 eV | 63 | one point | -1 | −567.51580 | 5.831 7.720 7.811 7.959 |
| VASP | supercell | pbesol | 300 eV | 63 | one point | -1 | −567.50951 | 5.803 7.732 7.822 7.963 |
| VASP | supercell | pbesol | 300 eV | 63 | one point | -1 | −567.51699 | 5.831 7.724 7.812 7.965 |
| VASP | supercell | pbesol | 300 eV | 63 | one point |  | −575.36518 | 5.745 7.369 7.782 7.947; 5.791 5.878 7.773 7.942 |
| VASP | supercell | pbesol | 300 eV | 63 | one point |  | −575.36428 | 5.747 7.386 7.776 7.947; 5.791 5.879 7.768 7.943 |
| VASP | supercell | r2scan+rvv10 | 420 eV | 63 | one point |  | −1519.84824 | 5.048 5.058 7.514 7.620 |
| VASP | supercell | r2scan+rvv10 | 420 eV | 63 | one point | +1 | −1590.22168 | 5.275 5.323 7.692 7.820 |
| VASP | supercell | r2scan+rvv10 | 420 eV | 63 | one point |  | −1582.87369 | 5.386 6.946 7.754 7.930; 5.512 5.561 7.752 7.934 |
| VASP | supercell distorted for a carrier | pbesol | 300 eV | 63 | one point | +1 | −582.31026 | 5.666 5.710 6.722 7.789 |
| VASP | supercell distorted for a carrier | pbesol | 300 eV | 63 | one point | +1 | −582.33819 | 5.664 5.706 6.748 7.790 |
| VASP | supercell distorted for a carrier | pbesol | 300 eV | 63 | one point | +1 | −582.38198 | 5.656 5.743 6.691 7.789 |
| VASP | supercell distorted for a carrier | r2scan+rvv10 | 420 eV | 63 | one point | +1 | −1589.59328 | 5.282 5.352 6.474 7.758 |
| VASP | supercell distorted for a carrier | r2scan+rvv10 | 420 eV | 63 | one point | +1 | −1589.54338 | 5.279 5.319 6.561 7.757 |
| VASP | supercell | pbesol | 300 eV | 63 | one point | +1 | −582.94470 | 5.650 5.717 7.712 7.838 |
| VASP | supercell | pbesol | 300 eV | 63 | one point | +1 | −582.94462 | 5.659 5.707 7.714 7.847 |
| VASP | supercell | hse06 | 420 eV | 63 | one point | +1 | −675.91588 | 4.398 4.441 8.326 8.448 |
| VASP | supercell | hse06 | 420 eV | 63 | one point |  | −666.25321 | 4.164 4.180 8.152 8.251 |
| VASP | supercell | hse06 | 420 eV | 63 | one point |  | −668.61410 | 4.566 6.247 8.370 8.565; 4.746 4.797 8.370 8.569 |
| VASP | supercell | hse06 | 420 eV | 63 | one point |  | −668.57805 | 4.555 6.306 8.351 8.550; 4.653 4.748 8.351 8.548 |
